# A search for the easiest sulfiding for S39: TaVCu18As3PO24

Its self-consistent runs, the preliminary ones and those for corrections included. Energies and band edges depend on the cutoff and k-points, and different programs and functionals share no zero
| Program | Functional | Cutoff (eV) | Cell | Å³/atom | k-points | Energy (eV) | Pressure (GPa) | Largest force (eV/Å) |
| --- | --- | --- | --- | --- | --- | --- | --- | --- |
| VASP | r2scan+rvv10 (spin) | 500 | Cu2O2 | 10.677 | 42 | −35.73753 |  | 0.0055 |
| VASP | r2scan+rvv10 (spin) | 600 | Cu2O2 | 10.638 | 57 | −35.72753 | −0.049 | 0.0028 |
| VASP | r2scan+rvv10 | 500 | Cu2O2 | 10.638 | 86 | −35.61277 |  | 0.0047 |
| VASP | r2scan+rvv10 (spin) | 500 | Cu2O2 | 10.638 | 86 | −35.73979 |  | 0.0046 |
| VASP | r2scan+rvv10 (spin) | 500 | Cu2O2 | 10.638 | 86 | −35.78829 |  | 0.0045 |
| VASP | r2scan+rvv10 (spin) | 500 | Cu4O4 | 10.638 | 48 | −71.57899 |  | 0.0021 |
| VASP | r2scan+rvv10 (spin) | 500 | Cu4O4 | 10.638 | 48 | −71.57279 |  | 0.0023 |
| VASP | r2scan+rvv10 (spin) | 500 | Cu4O4 | 10.638 | 50 | −71.60525 |  | 0.1669 |
| VASP | r2scan+rvv10 (spin) | 500 | Cu2O2 | 10.638 | 95 | −35.73916 |  | 0.0037 |
| VASP | r2scan+rvv10 (spin) | 500 | Cu8O8 | 10.638 | 24 | −143.19536 |  | 0.0030 |
| VASP | r2scan+rvv10 (spin) | 500 | Cu4O4 | 10.638 | 44 | −71.63943 |  | 0.0031 |
| VASP | r2scan+rvv10 (spin) | 500 | Cu2O2 | 10.638 | 88 | −35.73871 |  | 0.0046 |
| VASP | r2scan+rvv10 (spin) | 600 | Cu4O4 | 10.655 | 21 | −71.61340 | 0.177 | 0.0060 |
| VASP | r2scan+rvv10 | 600 | Cu2O2 | 10.623 | 57 | −35.60779 | −0.073 | 0.0115 |
| VASP | r2scan+rvv10 (spin) | 600 | Cu4O4 | 10.655 | 58 | −71.61332 | −0.104 | 0.0072 |
| VASP | r2scan+rvv10 | 600 | Cu2O2 | 10.623 | 728 | −35.60753 | −0.034 | 0.0119 |
| VASP | r2scan+rvv10 (spin) | 500 | Cu6As4O16 | 11.381 | 10 | −241.52475 |  | 0.5068 |
| VASP | r2scan+rvv10 (spin) | 600 | Cu6As4O16 | 11.255 | 10 | −241.53754 | −0.020 | 0.0106 |
| VASP | r2scan+rvv10 (spin) | 600 | Cu6As4O16 | 11.255 | 34 | −241.53813 | −0.003 | 0.0109 |
| VASP | r2scan+rvv10 | 500 | Cu6As4O16 | 11.255 | 16 | −239.69889 |  | 0.5558 |
| VASP | r2scan+rvv10 (spin) | 500 | Cu6As4O16 | 11.255 | 16 | −241.58876 |  | 0.0208 |
| VASP | r2scan+rvv10 (spin) | 500 | Cu6As4O16 | 11.255 | 16 | −241.67878 |  | 0.1320 |
| VASP | r2scan+rvv10 (spin) | 500 | Cu6As4O16 | 11.255 | 16 | −241.62341 |  | 0.0661 |
| VASP | r2scan+rvv10 (spin) | 500 | Cu6As4O16 | 11.255 | 16 | −241.63753 |  | 0.1377 |
| VASP | r2scan+rvv10 (spin) | 600 | Cu6As4O16 | 11.255 | 30 | −241.62855 | 0.015 | 0.1420 |
| VASP | r2scan+rvv10 (spin) | 500 | V2Cu2O6 | 9.872 | 14 | −106.99961 |  | 0.2339 |
| VASP | r2scan+rvv10 | 600 | V2Cu2O6 | 9.734 | 14 | −107.05013 | 0.247 | 0.0099 |
| VASP | r2scan+rvv10 | 600 | V2Cu2O6 | 9.734 | 40 | −107.05053 | 0.063 | 0.0083 |
| VASP | r2scan+rvv10 (spin) | 500 | V2Cu2O6 | 9.734 | 18 | −107.01932 |  | 0.0176 |
| VASP | r2scan+rvv10 | 500 | V2Cu2O6 | 9.734 | 18 | −107.01932 |  | 0.0178 |
| VASP | r2scan+rvv10 (spin) | 500 | Ta2P2O10 | 11.914 | 8 | −216.38634 |  | 0.1196 |
| VASP | r2scan+rvv10 | 600 | Ta2P2O10 | 11.618 | 8 | −216.46230 | −0.025 | 0.0230 |
| VASP | r2scan+rvv10 | 600 | Ta2P2O10 | 11.618 | 26 | −216.46298 | −0.044 | 0.0224 |
| VASP | r2scan+rvv10 | 600 | S1H2 | 650.000 | 1 | −14.82476 | −0.001 | 0.0001 |
| VASP | r2scan+rvv10 | 600 | O1H2 | 650.000 | 1 | −15.06425 | −0.002 | 0.0013 |
| VASP | r2scan+rvv10 | 600 | O1H2 | 650.000 | 1 | −15.06427 | −0.002 | 0.0012 |
| VASP | r2scan+rvv10 (spin) | 500 | As8O12 | 16.687 | 10 | −209.26788 |  | 0.1628 |
| VASP | r2scan+rvv10 | 600 | As8O12 | 15.282 | 7 | −209.41394 | −0.047 | 0.0164 |
| VASP | r2scan+rvv10 | 600 | As8O12 | 15.282 | 29 | −209.41318 | −0.088 | 0.0166 |
| VASP | r2scan+rvv10 (spin) | 500 | Cu6S4 | 15.237 | 9 | −97.33141 |  | 0.0318 |
| VASP | r2scan+rvv10 (spin) | 600 | Cu6S4 | 15.078 | 12 | −97.33013 | 0.015 | 0.0137 |
| VASP | r2scan+rvv10 | 500 | Cu6S4 | 15.078 | 27 | −97.31460 |  | 0.0465 |
| VASP | r2scan+rvv10 (spin) | 500 | Cu6S4 | 15.078 | 27 | −97.34802 |  | 0.0184 |
| VASP | r2scan+rvv10 (spin) | 500 | Cu6S4 | 15.078 | 27 | −97.31560 |  | 0.0458 |
| VASP | r2scan+rvv10 (spin) | 500 | Cu12S8 | 15.078 | 18 | −194.64614 |  | 0.0406 |
| VASP | r2scan+rvv10 (spin) | 500 | Cu6S4 | 15.078 | 30 | −97.34825 |  | 0.0209 |
| VASP | r2scan+rvv10 (spin) | 500 | Cu12S8 | 15.078 | 18 | −194.66854 |  | 0.0250 |
| VASP | r2scan+rvv10 (spin) | 500 | Cu12S8 | 15.078 | 24 | −194.63461 |  | 0.0506 |
| VASP | r2scan+rvv10 (spin) | 500 | Cu6S4 | 15.078 | 33 | −97.34864 |  | 0.0198 |
| VASP | r2scan+rvv10 (spin) | 500 | Cu6S4 | 15.075 | 16 | −97.34272 |  | 0.1062 |
| VASP | r2scan+rvv10 (spin) | 500 | Cu6S4 | 15.078 | 12 | −97.35792 |  | 0.0231 |
| VASP | r2scan+rvv10 (spin) | 500 | Cu6S4 | 15.075 | 16 | −97.34865 |  | 0.1549 |
| VASP | r2scan+rvv10 (spin) | 500 | Cu6S4 | 15.075 | 16 | −97.31817 |  | 0.1334 |
| VASP | r2scan+rvv10 (spin) | 500 | Cu6S4 | 15.075 | 16 | −97.32238 |  | 0.1846 |
| VASP | r2scan+rvv10 (spin) | 600 | Cu6S4 | 15.078 | 42 | −97.32823 | 0.049 | 0.0185 |
| VASP | r2scan+rvv10 (spin) | 500 | Cu4S4O16 | 11.483 | 10 | −195.66696 |  | 0.4067 |
| VASP | r2scan+rvv10 (spin) | 600 | Cu4S4O16 | 11.082 | 10 | −195.90120 | −0.099 | 0.0131 |
| VASP | r2scan+rvv10 (spin) | 600 | Cu4S4O16 | 11.082 | 30 | −195.90114 | −0.135 | 0.0135 |
| VASP | r2scan+rvv10 | 500 | Cu4S4O16 | 11.082 | 12 | −194.38355 |  | 0.2176 |
| VASP | r2scan+rvv10 (spin) | 500 | Cu4S4O16 | 11.082 | 12 | −195.84706 |  | 0.0295 |
| VASP | r2scan+rvv10 (spin) | 500 | Cu4S4O16 | 11.082 | 12 | −195.86909 |  | 0.0489 |
| VASP | r2scan+rvv10 (spin) | 500 | Cu4S4O16 | 11.082 | 12 | −195.87756 |  | 0.0435 |
| VASP | r2scan+rvv10 (spin) | 500 | Cu4S4O16 | 11.082 | 12 | −195.89578 |  | 0.0640 |
| VASP | r2scan+rvv10 (spin) | 600 | Cu4S4O16 | 11.082 | 20 | −195.94996 | −0.132 | 0.0615 |
| VASP | r2scan+rvv10 (spin) | 500 | Cu4As8O16 | 15.526 | 6 | −280.96583 |  | 0.1649 |
| VASP | r2scan+rvv10 (spin) | 600 | Cu4As8O16 | 14.428 | 5 | −281.20014 | 0.046 | 0.0148 |
| VASP | r2scan+rvv10 | 500 | Cu4As8O16 | 14.428 | 7 | −279.27767 |  | 0.2517 |
| VASP | r2scan+rvv10 (spin) | 500 | Cu4As8O16 | 14.428 | 7 | −281.22024 |  | 0.0191 |
| VASP | r2scan+rvv10 (spin) | 500 | Cu4As8O16 | 14.428 | 7 | −281.17553 |  | 0.0247 |
| VASP | r2scan+rvv10 (spin) | 500 | Cu4As8O16 | 14.428 | 7 | −281.20867 |  | 0.0172 |
| VASP | r2scan+rvv10 (spin) | 600 | Cu4As8O16 | 14.428 | 12 | −281.20156 | −0.004 | 0.0156 |
| VASP | r2scan+rvv10 (spin) | 500 | V4As2O12 | 9.694 | 9 | −201.06373 |  | 0.2768 |
| VASP | r2scan+rvv10 (spin) | 600 | V4As2O12 | 9.607 | 12 | −201.15223 | −0.005 | 0.0168 |
| VASP | r2scan+rvv10 | 500 | V4As2O12 | 9.607 | 16 | −199.15183 |  | 1.4086 |
| VASP | r2scan+rvv10 (spin) | 500 | V4As2O12 | 9.607 | 16 | −201.09250 |  | 0.0467 |
| VASP | r2scan+rvv10 (spin) | 500 | V4As2O12 | 9.607 | 16 | −201.08333 |  | 0.7212 |
| VASP | r2scan+rvv10 (spin) | 500 | V4As2O12 | 9.607 | 16 | −200.91166 |  | 0.1804 |
| VASP | r2scan+rvv10 (spin) | 500 | V4As2O12 | 9.607 | 16 | −201.22875 |  | 0.4876 |
| VASP | r2scan+rvv10 (spin) | 500 | V8As4O24 | 9.607 | 16 | −402.32107 |  | 0.6300 |
| VASP | r2scan+rvv10 (spin) | 500 | V4As2O12 | 9.607 | 20 | −201.09391 |  | 0.0439 |
| VASP | r2scan+rvv10 (spin) | 600 | V8As4O24 | 9.611 | 10 | −402.66302 | −0.014 | 0.0075 |
| VASP | r2scan+rvv10 (spin) | 600 | V4As2O12 | 9.591 | 12 | −201.34356 | 0.112 | 0.0219 |
| VASP | r2scan+rvv10 (spin) | 600 | V8As4O24 | 9.611 | 46 | −402.66553 | −0.020 | 0.0169 |
| VASP | r2scan+rvv10 (spin) | 600 | V4As2O12 | 9.591 | 50 | −201.34864 | 0.012 | 0.0203 |
| VASP | r2scan+rvv10 (spin) | 500 | Ta4P4O20 | 14.619 | 8 | −432.71998 |  | 0.2052 |
| VASP | r2scan+rvv10 | 600 | Ta4P4O20 | 14.516 | 5 | −432.78934 | 0.016 | 0.0097 |
| VASP | r2scan+rvv10 | 600 | Ta4P4O20 | 14.516 | 18 | −432.79676 | 0.016 | 0.0148 |
